# A pull to the peak of the stress for F1-1: K3RbV8Ag3AuO24

Its self-consistent runs. A gap that is reported also takes in k-points off these meshes
| Program | Functional | Cutoff (eV) | Cell | Å³/atom | k-points | Energy (eV) | Band edges on its mesh (eV) | Pressure (GPa) | Largest force (eV/Å) |
| --- | --- | --- | --- | --- | --- | --- | --- | --- | --- |
| Our DFT code | r2scan+rvv10 | 500 | Rb1K3Ag3Au1V8O24 | 14.910 | 12 | −80862.48252 | 5.8959 7.9280 | −0.156 | 0.0013 |
| Our DFT code | r2scan+rvv10 | 500 | Rb1K3Ag3Au1V8O24 | 15.060 | 12 | −80862.46619 | 5.7351 7.8040 | −0.563 | 0.0016 |
| Our DFT code | r2scan+rvv10 | 500 | Rb1K3Ag3Au1V8O24 | 15.060 | 12 | −80862.46695 | 5.7802 7.8209 | −0.639 | 0.0006 |
| Our DFT code | r2scan+rvv10 | 500 | Rb1K3Ag3Au1V8O24 | 14.910 | 12 | −80862.47961 | 5.8881 7.9433 | −0.137 | 0.0008 |
| Our DFT code | r2scan+rvv10 | 500 | Rb1K3Ag3Au1V8O24 | 14.890 | 12 | −80862.48341 | 5.9225 7.9498 | −0.104 | 0.0011 |
| Our DFT code | r2scan+rvv10 | 500 | Rb1K3Ag3Au1V8O24 | 14.891 | 12 | −80862.48342 | 5.9210 7.9490 | −0.107 | 0.0013 |
| Our DFT code | r2scan+rvv10 | 500 | Rb1K3Ag3Au1V8O24 | 15.016 | 12 | −80862.39585 | 5.7484 7.8479 | −0.242 | 0.0013 |
| Our DFT code | r2scan+rvv10 | 500 | Rb1K3Ag3Au1V8O24 | 15.083 | 12 | −80862.39768 | 5.6828 7.7974 | −0.426 | 0.0010 |
| Our DFT code | r2scan+rvv10 | 500 | Rb1K3Ag3Au1V8O24 | 15.078 | 12 | −80862.39772 | 5.6865 7.8013 | −0.413 | 0.0008 |
| Our DFT code | r2scan+rvv10 | 500 | Rb1K3Ag3Au1V8O24 | 15.307 | 12 | −80862.14102 | 5.4914 7.6295 | −0.623 | 0.0010 |
| Our DFT code | r2scan+rvv10 | 500 | Rb1K3Ag3Au1V8O24 | 15.367 | 12 | −80862.14360 | 5.4471 7.5846 | −0.743 | 0.0012 |
| Our DFT code | r2scan+rvv10 | 500 | Rb1K3Ag3Au1V8O24 | 15.374 | 12 | −80862.14362 | 5.4416 7.5795 | −0.756 | 0.0018 |
| Our DFT code | r2scan+rvv10 | 500 | Rb1K3Ag3Au1V8O24 | 15.650 | 12 | −80861.76431 | 5.2582 7.3869 | −0.876 | 0.0012 |
| Our DFT code | r2scan+rvv10 | 500 | Rb1K3Ag3Au1V8O24 | 15.725 | 12 | −80861.76686 | 5.1959 7.3322 | −1.001 | 0.0014 |
| Our DFT code | r2scan+rvv10 | 500 | Rb1K3Ag3Au1V8O24 | 16.060 | 12 | −80861.31278 | 4.9460 7.1109 | −1.045 | 0.0067 |
| Our DFT code | r2scan+rvv10 | 500 | Rb1K3Ag3Au1V8O24 | 16.125 | 12 | −80861.31493 | 4.8938 7.0641 | −1.125 | 0.0067 |
| Our DFT code | r2scan+rvv10 | 500 | Rb1K3Ag3Au1V8O24 | 16.513 | 12 | −80860.83624 | 4.5902 6.8115 | −1.016 | 0.0066 |
| Our DFT code | r2scan+rvv10 | 500 | Rb1K3Ag3Au1V8O24 | 16.607 | 12 | −80860.84209 | 4.5136 6.7512 | −1.042 | 0.0053 |
| Our DFT code | r2scan+rvv10 | 500 | Rb1K3Ag3Au1V8O24 | 16.640 | 12 | −80860.84259 | 4.4876 6.7302 | −1.046 | 0.0056 |
| Our DFT code | r2scan+rvv10 | 500 | Rb1K3Ag3Au1V8O24 | 15.927 | 12 | −80861.54737 | 5.0430 7.1957 | −1.090 | 0.0040 |
| Our DFT code | r2scan+rvv10 | 500 | Rb1K3Ag3Au1V8O24 | 16.384 | 12 | −80861.07525 | 4.6932 6.8888 | −1.144 | 0.0101 |
| Our DFT code | r2scan+rvv10 | 500 | Rb1K3Ag3Au1V8O24 | 16.374 | 12 | −80861.07571 | 4.7022 6.8967 | −1.151 | 0.0084 |
| Our DFT code | r2scan+rvv10 | 500 | Rb1K3Ag3Au1V8O24 | 16.507 | 12 | −80860.95634 | 4.5952 6.8108 | −1.117 | 0.0041 |
